# Phonons of F1-3 in DFT: K4TlSb6AuO18

Calculated with VASP (r²SCAN+rVV10) and phonopy.

## The displacements

| Run | Atom | Displacement (Å) | Energy above the undisplaced cell (meV) | Restoring force over displacement (eV/Å²) | Electronic steps |
| --- | --- | --- | --- | --- | --- |
| 1 | O 1 | 0.0200 0.0000 −0.0000 | 1.73 | 8.204 | 13 |
| 2 | O 1 | 0.0100 0.0173 0.0000 | 3.17 | 15.780 | 14 |
| 3 | O 1 | 0.0044 0.0002 0.0195 | 5.02 | 25.448 | 18 |
| 4 | O 2 | 0.0200 0.0000 −0.0000 | 2.05 | 10.275 | 13 |
| 5 | O 2 | 0.0100 0.0173 0.0000 | 1.91 | 9.668 | 13 |
| 6 | O 2 | 0.0044 0.0002 0.0195 | 2.44 | 12.513 | 13 |
| 7 | O 3 | 0.0200 0.0000 −0.0000 | 3.35 | 16.762 | 13 |
| 8 | O 3 | 0.0100 0.0173 0.0000 | 2.18 | 11.213 | 33 |
| 9 | O 3 | 0.0044 0.0002 0.0195 | 3.15 | 16.409 | 13 |
| 10 | O 4 | 0.0200 0.0000 −0.0000 | 2.24 | 11.157 | 13 |
| 11 | O 4 | 0.0100 0.0173 0.0000 | 3.71 | 18.506 | 22 |
| 12 | O 4 | 0.0044 0.0002 0.0195 | 2.70 | 13.353 | 15 |
| 13 | O 5 | 0.0200 0.0000 −0.0000 | 2.16 | 10.958 | 13 |
| 14 | O 5 | 0.0100 0.0173 0.0000 | 2.16 | 10.928 | 17 |
| 15 | O 5 | 0.0044 0.0002 0.0195 | 3.69 | 18.631 | 13 |
| 16 | O 6 | 0.0200 0.0000 −0.0000 | 3.66 | 18.482 | 20 |
| 17 | O 6 | 0.0100 0.0173 0.0000 | 2.07 | 10.351 | 13 |
| 18 | O 6 | 0.0044 0.0002 0.0195 | 3.42 | 17.240 | 40 |
| 19 | O 7 | 0.0200 0.0000 −0.0000 | 2.35 | 11.863 | 45 |
| 20 | O 7 | 0.0100 0.0173 0.0000 | 2.11 | 10.533 | 14 |
| 21 | O 7 | 0.0044 0.0002 0.0195 | 2.62 | 13.051 | 26 |
| 22 | O 8 | 0.0200 0.0000 −0.0000 | 2.10 | 10.485 | 13 |
| 23 | O 8 | 0.0100 0.0173 0.0000 | 3.93 | 19.995 | 13 |
| 24 | O 8 | 0.0044 0.0002 0.0195 | 3.25 | 16.930 | 28 |
| 25 | O 9 | 0.0200 0.0000 −0.0000 | 3.78 | 18.619 | 13 |
| 26 | O 9 | 0.0100 0.0173 0.0000 | 2.14 | 10.653 | 13 |
| 27 | O 9 | 0.0044 0.0002 0.0195 | 3.36 | 16.792 | 20 |
| 28 | O 10 | 0.0200 0.0000 −0.0000 | 2.04 | 10.519 | 13 |
| 29 | O 10 | 0.0100 0.0173 0.0000 | 2.01 | 10.121 | 17 |
| 30 | O 10 | 0.0044 0.0002 0.0195 | 3.56 | 17.477 | 13 |
| 31 | O 11 | 0.0200 0.0000 −0.0000 | 1.97 | 10.377 | 13 |
| 32 | O 11 | 0.0100 0.0173 0.0000 | 3.57 | 17.944 | 19 |
| 33 | O 11 | 0.0044 0.0002 0.0195 | 2.55 | 12.424 | 18 |
| 34 | O 12 | 0.0200 0.0000 −0.0000 | 3.70 | 18.376 | 18 |
| 35 | O 12 | 0.0100 0.0173 0.0000 | 2.00 | 9.994 | 15 |
| 36 | O 12 | 0.0044 0.0002 0.0195 | 3.42 | 16.819 | 13 |
| 37 | O 13 | 0.0200 0.0000 −0.0000 | 2.01 | 9.713 | 18 |
| 38 | O 13 | 0.0100 0.0173 0.0000 | 3.60 | 17.624 | 13 |
| 39 | O 13 | 0.0044 0.0002 0.0195 | 3.32 | 16.958 | 13 |
| 40 | O 14 | 0.0200 0.0000 −0.0000 | 2.38 | 11.222 | 13 |
| 41 | O 14 | 0.0100 0.0173 0.0000 | 2.01 | 9.661 | 13 |
| 42 | O 14 | 0.0044 0.0002 0.0195 | 2.32 | 11.923 | 13 |
| 43 | O 15 | 0.0200 0.0000 −0.0000 | 3.72 | 18.931 | 13 |
| 44 | O 15 | 0.0100 0.0173 0.0000 | 2.16 | 10.626 | 40 |
| 45 | O 15 | 0.0044 0.0002 0.0195 | 3.11 | 16.652 | 13 |
| 46 | O 16 | 0.0200 0.0000 −0.0000 | 2.22 | 10.830 | 13 |
| 47 | O 16 | 0.0100 0.0173 0.0000 | 3.59 | 17.980 | 13 |
| 48 | O 16 | 0.0044 0.0002 0.0195 | 2.78 | 14.068 | 28 |
| 49 | O 17 | 0.0200 0.0000 −0.0000 | 2.18 | 10.880 | 21 |
| 50 | O 17 | 0.0100 0.0173 0.0000 | 2.35 | 11.832 | 13 |
| 51 | O 17 | 0.0044 0.0002 0.0195 | 3.64 | 17.772 | 13 |
| 52 | O 18 | 0.0200 0.0000 −0.0000 | 3.65 | 17.989 | 13 |
| 53 | O 18 | 0.0100 0.0173 0.0000 | 2.24 | 11.053 | 13 |
| 54 | O 18 | 0.0044 0.0002 0.0195 | 3.21 | 16.042 | 13 |
| 55 | O 19 | 0.0200 0.0000 −0.0000 | 2.18 | 10.965 | 13 |
| 56 | O 19 | 0.0100 0.0173 0.0000 | 2.14 | 10.863 | 13 |
| 57 | O 19 | 0.0044 0.0002 0.0195 | 2.63 | 13.357 | 13 |
| 58 | O 20 | 0.0200 0.0000 −0.0000 | 2.29 | 11.259 | 13 |
| 59 | O 20 | 0.0100 0.0173 0.0000 | 3.68 | 18.546 | 18 |
| 60 | O 20 | 0.0044 0.0002 0.0195 | 3.76 | 18.473 | 13 |
| 61 | O 21 | 0.0200 0.0000 −0.0000 | 3.52 | 17.766 | 35 |
| 62 | O 21 | 0.0100 0.0173 0.0000 | 2.16 | 10.851 | 13 |
| 63 | O 21 | 0.0044 0.0002 0.0195 | 3.31 | 16.470 | 13 |
| 64 | O 22 | 0.0200 0.0000 −0.0000 | 1.60 | 8.316 | 13 |
| 65 | O 22 | 0.0100 0.0173 0.0000 | 1.58 | 8.337 | 13 |
| 66 | O 22 | 0.0044 0.0002 0.0195 | 5.33 | 26.181 | 33 |
| 67 | O 23 | 0.0200 0.0000 −0.0000 | 2.46 | 12.226 | 15 |
| 68 | O 23 | 0.0100 0.0173 0.0000 | 3.86 | 19.229 | 23 |
| 69 | O 23 | 0.0044 0.0002 0.0195 | 2.62 | 12.911 | 20 |
| 70 | O 24 | 0.0200 0.0000 −0.0000 | 3.73 | 18.425 | 13 |
| 71 | O 24 | 0.0100 0.0173 0.0000 | 2.06 | 10.344 | 14 |
| 72 | O 24 | 0.0044 0.0002 0.0195 | 3.22 | 14.882 | 22 |
| 73 | O 25 | 0.0200 0.0000 −0.0000 | 2.05 | 10.762 | 18 |
| 74 | O 25 | 0.0100 0.0173 0.0000 | 3.31 | 16.700 | 13 |
| 75 | O 25 | 0.0044 0.0002 0.0195 | 3.39 | 17.633 | 13 |
| 76 | O 26 | 0.0200 0.0000 −0.0000 | 1.71 | 8.834 | 13 |
| 77 | O 26 | 0.0100 0.0173 0.0000 | 1.59 | 8.246 | 15 |
| 78 | O 26 | 0.0044 0.0002 0.0195 | 3.97 | 19.969 | 13 |
| 79 | O 27 | 0.0200 0.0000 −0.0000 | 3.89 | 19.333 | 40 |
| 80 | O 27 | 0.0100 0.0173 0.0000 | 2.26 | 11.131 | 40 |
| 81 | O 27 | 0.0044 0.0002 0.0195 | 3.55 | 17.850 | 13 |
| 82 | O 28 | 0.0200 0.0000 −0.0000 | 2.12 | 10.599 | 17 |
| 83 | O 28 | 0.0100 0.0173 0.0000 | 3.66 | 18.280 | 14 |
| 84 | O 28 | 0.0044 0.0002 0.0195 | 2.67 | 13.256 | 13 |
| 85 | O 29 | 0.0200 0.0000 −0.0000 | 2.06 | 10.491 | 13 |
| 86 | O 29 | 0.0100 0.0173 0.0000 | 2.15 | 10.939 | 17 |
| 87 | O 29 | 0.0044 0.0002 0.0195 | 3.76 | 18.946 | 13 |
| 88 | O 30 | 0.0200 0.0000 −0.0000 | 4.15 | 20.908 | 40 |
| 89 | O 30 | 0.0100 0.0173 0.0000 | 2.08 | 10.912 | 21 |
| 90 | O 30 | 0.0044 0.0002 0.0195 | 3.26 | 16.344 | 13 |
| 91 | O 31 | 0.0200 0.0000 −0.0000 | 2.25 | 11.394 | 13 |
| 92 | O 31 | 0.0100 0.0173 0.0000 | 2.18 | 11.317 | 13 |
| 93 | O 31 | 0.0044 0.0002 0.0195 | 2.50 | 12.618 | 13 |
| 94 | O 32 | 0.0200 0.0000 −0.0000 | 2.08 | 10.418 | 17 |
| 95 | O 32 | 0.0100 0.0173 0.0000 | 3.76 | 18.610 | 13 |
| 96 | O 32 | 0.0044 0.0002 0.0195 | 3.57 | 17.764 | 13 |
| 97 | O 33 | 0.0200 0.0000 −0.0000 | 3.65 | 18.400 | 17 |
| 98 | O 33 | 0.0100 0.0173 0.0000 | 2.28 | 11.226 | 13 |
| 99 | O 33 | 0.0044 0.0002 0.0195 | 3.30 | 16.724 | 12 |
| 100 | O 34 | 0.0200 0.0000 −0.0000 | 2.05 | 9.711 | 20 |
| 101 | O 34 | 0.0100 0.0173 0.0000 | 2.32 | 11.133 | 13 |
| 102 | O 34 | 0.0044 0.0002 0.0195 | 3.52 | 16.837 | 13 |
| 103 | O 35 | 0.0200 0.0000 −0.0000 | 2.21 | 10.938 | 13 |
| 104 | O 35 | 0.0100 0.0173 0.0000 | 3.59 | 18.123 | 13 |
| 105 | O 35 | 0.0044 0.0002 0.0195 | 2.50 | 12.001 | 13 |
| 106 | O 36 | 0.0200 0.0000 −0.0000 | 3.04 | 15.153 | 14 |
| 107 | O 36 | 0.0100 0.0173 0.0000 | 1.85 | 8.578 | 13 |
| 108 | O 36 | 0.0044 0.0002 0.0195 | 4.58 | 22.741 | 18 |
| 109 | K 37 | 0.0200 0.0000 −0.0000 | 0.50 | 2.451 | 30 |
| 110 | K 37 | 0.0100 0.0173 0.0000 | 0.39 | 1.945 | 13 |
| 111 | K 37 | 0.0044 0.0002 0.0195 | 0.91 | 4.593 | 13 |
| 112 | K 38 | 0.0200 0.0000 −0.0000 | 0.69 | 3.488 | 13 |
| 113 | K 38 | 0.0100 0.0173 0.0000 | 0.68 | 3.458 | 14 |
| 114 | K 38 | 0.0044 0.0002 0.0195 | 0.76 | 4.100 | 17 |
| 115 | K 39 | 0.0200 0.0000 −0.0000 | 0.74 | 3.727 | 18 |
| 116 | K 39 | 0.0100 0.0173 0.0000 | 0.70 | 3.578 | 14 |
| 117 | K 39 | 0.0044 0.0002 0.0195 | 0.85 | 4.353 | 13 |
| 118 | K 40 | 0.0200 0.0000 −0.0000 | 0.61 | 3.224 | 13 |
| 119 | K 40 | 0.0100 0.0173 0.0000 | 0.69 | 3.560 | 17 |
| 120 | K 40 | 0.0044 0.0002 0.0195 | 0.72 | 3.698 | 13 |
| 121 | K 41 | 0.0200 0.0000 −0.0000 | 0.74 | 3.402 | 15 |
| 122 | K 41 | 0.0100 0.0173 0.0000 | 0.73 | 3.472 | 18 |
| 123 | K 41 | 0.0044 0.0002 0.0195 | 0.80 | 4.006 | 54 |
| 124 | K 42 | 0.0200 0.0000 −0.0000 | 0.71 | 3.611 | 40 |
| 125 | K 42 | 0.0100 0.0173 0.0000 | 0.73 | 3.678 | 40 |
| 126 | K 42 | 0.0044 0.0002 0.0195 | 0.83 | 4.107 | 13 |
| 127 | K 43 | 0.0200 0.0000 −0.0000 | 0.21 | 1.850 | 17 |
| 128 | K 43 | 0.0100 0.0173 0.0000 | 0.40 | 1.983 | 40 |
| 129 | K 43 | 0.0044 0.0002 0.0195 | 0.89 | 4.448 | 13 |
| 130 | K 44 | 0.0200 0.0000 −0.0000 | 0.73 | 3.754 | 13 |
| 131 | K 44 | 0.0100 0.0173 0.0000 | 0.72 | 3.673 | 17 |
| 132 | K 44 | 0.0044 0.0002 0.0195 | 0.82 | 4.375 | 16 |
| 133 | Sb 45 | 0.0200 0.0000 −0.0000 | 7.49 | 38.114 | 15 |
| 134 | Sb 45 | 0.0100 0.0173 0.0000 | 7.83 | 39.333 | 40 |
| 135 | Sb 45 | 0.0044 0.0002 0.0195 | 6.03 | 30.278 | 13 |
| 136 | Sb 46 | 0.0200 0.0000 −0.0000 | 7.43 | 37.631 | 15 |
| 137 | Sb 46 | 0.0100 0.0173 0.0000 | 7.12 | 35.897 | 13 |
| 138 | Sb 46 | 0.0044 0.0002 0.0195 | 5.95 | 29.560 | 14 |
| 139 | Sb 47 | 0.0200 0.0000 −0.0000 | 7.83 | 39.255 | 13 |
| 140 | Sb 47 | 0.0100 0.0173 0.0000 | 7.54 | 37.294 | 13 |
| 141 | Sb 47 | 0.0044 0.0002 0.0195 | 6.28 | 31.362 | 13 |
| 142 | Sb 48 | 0.0200 0.0000 −0.0000 | 7.40 | 36.558 | 18 |
| 143 | Sb 48 | 0.0100 0.0173 0.0000 | 8.23 | 41.329 | 13 |
| 144 | Sb 48 | 0.0044 0.0002 0.0195 | 6.55 | 32.632 | 13 |
| 145 | Sb 49 | 0.0200 0.0000 −0.0000 | 7.66 | 37.679 | 13 |
| 146 | Sb 49 | 0.0100 0.0173 0.0000 | 7.76 | 38.551 | 13 |
| 147 | Sb 49 | 0.0044 0.0002 0.0195 | 5.77 | 29.150 | 13 |
| 148 | Sb 50 | 0.0200 0.0000 −0.0000 | 7.75 | 39.135 | 13 |
| 149 | Sb 50 | 0.0100 0.0173 0.0000 | 7.35 | 37.068 | 21 |
| 150 | Sb 50 | 0.0044 0.0002 0.0195 | 5.92 | 29.335 | 13 |
| 151 | Sb 51 | 0.0200 0.0000 −0.0000 | 8.01 | 41.199 | 13 |
| 152 | Sb 51 | 0.0100 0.0173 0.0000 | 7.64 | 37.890 | 13 |
| 153 | Sb 51 | 0.0044 0.0002 0.0195 | 6.07 | 30.774 | 16 |
| 154 | Sb 52 | 0.0200 0.0000 −0.0000 | 7.90 | 38.700 | 13 |
| 155 | Sb 52 | 0.0100 0.0173 0.0000 | 7.57 | 38.078 | 24 |
| 156 | Sb 52 | 0.0044 0.0002 0.0195 | 6.24 | 30.842 | 14 |
| 157 | Sb 53 | 0.0200 0.0000 −0.0000 | 7.02 | 34.772 | 13 |
| 158 | Sb 53 | 0.0100 0.0173 0.0000 | 7.80 | 39.733 | 13 |
| 159 | Sb 53 | 0.0044 0.0002 0.0195 | 6.03 | 30.090 | 13 |
| 160 | Sb 54 | 0.0200 0.0000 −0.0000 | 8.20 | 40.704 | 13 |
| 161 | Sb 54 | 0.0100 0.0173 0.0000 | 7.51 | 36.999 | 13 |
| 162 | Sb 54 | 0.0044 0.0002 0.0195 | 6.15 | 30.670 | 13 |
| 163 | Sb 55 | 0.0200 0.0000 −0.0000 | 7.29 | 36.411 | 13 |
| 164 | Sb 55 | 0.0100 0.0173 0.0000 | 8.08 | 40.343 | 13 |
| 165 | Sb 55 | 0.0044 0.0002 0.0195 | 6.04 | 30.162 | 12 |
| 166 | Sb 56 | 0.0200 0.0000 −0.0000 | 7.98 | 39.785 | 13 |
| 167 | Sb 56 | 0.0100 0.0173 0.0000 | 7.44 | 37.059 | 13 |
| 168 | Sb 56 | 0.0044 0.0002 0.0195 | 6.33 | 31.170 | 17 |
| 169 | Au 57 | 0.0200 0.0000 −0.0000 | 0.87 | 4.397 | 17 |
| 170 | Au 57 | 0.0100 0.0173 0.0000 | 0.99 | 4.978 | 13 |
| 171 | Au 57 | 0.0044 0.0002 0.0195 | 5.36 | 26.789 | 13 |
| 172 | Au 58 | 0.0200 0.0000 −0.0000 | 0.90 | 4.952 | 13 |
| 173 | Au 58 | 0.0100 0.0173 0.0000 | 0.85 | 4.543 | 13 |
| 174 | Au 58 | 0.0044 0.0002 0.0195 | 4.60 | 23.108 | 40 |
| 175 | Tl 59 | 0.0200 0.0000 −0.0000 | 0.55 | 2.270 | 30 |
| 176 | Tl 59 | 0.0100 0.0173 0.0000 | 0.67 | 3.151 | 13 |
| 177 | Tl 59 | 0.0044 0.0002 0.0195 | 0.83 | 3.683 | 17 |
| 178 | Tl 60 | 0.0200 0.0000 −0.0000 | 0.44 | 2.585 | 13 |
| 179 | Tl 60 | 0.0100 0.0173 0.0000 | 0.52 | 2.939 | 40 |
| 180 | Tl 60 | 0.0044 0.0002 0.0195 | 0.69 | 3.744 | 13 |
| 181 | O 1 | −0.0200 −0.0000 0.0000 | 1.52 | 8.033 | 13 |
| 182 | O 1 | −0.0100 −0.0173 −0.0000 | 3.17 | 15.928 | 13 |
| 183 | O 1 | −0.0044 −0.0002 −0.0195 | 5.23 | 26.020 | 16 |
| 184 | O 2 | −0.0200 −0.0000 0.0000 | 2.14 | 10.706 | 13 |
| 185 | O 2 | −0.0100 −0.0173 −0.0000 | 2.03 | 10.026 | 13 |
| 186 | O 2 | −0.0044 −0.0002 −0.0195 | 2.49 | 12.178 | 14 |
| 187 | O 3 | −0.0200 −0.0000 0.0000 | 3.36 | 16.743 | 13 |
| 188 | O 3 | −0.0100 −0.0173 −0.0000 | 2.23 | 10.817 | 13 |
| 189 | O 3 | −0.0044 −0.0002 −0.0195 | 3.27 | 15.696 | 13 |
| 190 | O 4 | −0.0200 −0.0000 0.0000 | 2.25 | 11.288 | 13 |
| 191 | O 4 | −0.0100 −0.0173 −0.0000 | 3.70 | 18.579 | 14 |
| 192 | O 4 | −0.0044 −0.0002 −0.0195 | 2.59 | 13.114 | 13 |
| 193 | O 5 | −0.0200 −0.0000 0.0000 | 2.18 | 10.731 | 13 |
| 194 | O 5 | −0.0100 −0.0173 −0.0000 | 2.14 | 10.618 | 13 |
| 195 | O 5 | −0.0044 −0.0002 −0.0195 | 3.64 | 18.032 | 13 |
| 196 | O 6 | −0.0200 −0.0000 0.0000 | 3.67 | 18.247 | 13 |
| 197 | O 6 | −0.0100 −0.0173 −0.0000 | 2.09 | 10.483 | 13 |
| 198 | O 6 | −0.0044 −0.0002 −0.0195 | 3.37 | 16.741 | 40 |
| 199 | O 7 | −0.0200 −0.0000 0.0000 | 2.35 | 11.594 | 13 |
| 200 | O 7 | −0.0100 −0.0173 −0.0000 | 2.06 | 10.324 | 24 |
| 201 | O 7 | −0.0044 −0.0002 −0.0195 | 2.62 | 13.267 | 13 |
| 202 | O 8 | −0.0200 −0.0000 0.0000 | 2.15 | 10.742 | 13 |
| 203 | O 8 | −0.0100 −0.0173 −0.0000 | 4.04 | 19.883 | 18 |
| 204 | O 8 | −0.0044 −0.0002 −0.0195 | 3.61 | 17.424 | 13 |
| 205 | O 9 | −0.0200 −0.0000 0.0000 | 3.68 | 18.695 | 13 |
| 206 | O 9 | −0.0100 −0.0173 −0.0000 | 2.16 | 10.854 | 13 |
| 207 | O 9 | −0.0044 −0.0002 −0.0195 | 3.38 | 17.099 | 21 |
| 208 | O 10 | −0.0200 −0.0000 0.0000 | 2.22 | 10.842 | 17 |
| 209 | O 10 | −0.0100 −0.0173 −0.0000 | 2.10 | 10.461 | 13 |
| 210 | O 10 | −0.0044 −0.0002 −0.0195 | 3.61 | 18.302 | 13 |
| 211 | O 11 | −0.0200 −0.0000 0.0000 | 2.12 | 10.044 | 13 |
| 212 | O 11 | −0.0100 −0.0173 −0.0000 | 3.62 | 18.056 | 13 |
| 213 | O 11 | −0.0044 −0.0002 −0.0195 | 2.51 | 12.910 | 13 |
| 214 | O 12 | −0.0200 −0.0000 0.0000 | 3.68 | 18.517 | 13 |
| 215 | O 12 | −0.0100 −0.0173 −0.0000 | 1.92 | 9.675 | 13 |
| 216 | O 12 | −0.0044 −0.0002 −0.0195 | 3.45 | 17.487 | 13 |
| 217 | O 13 | −0.0200 −0.0000 0.0000 | 1.81 | 9.396 | 13 |
| 218 | O 13 | −0.0100 −0.0173 −0.0000 | 3.48 | 17.753 | 13 |
| 219 | O 13 | −0.0044 −0.0002 −0.0195 | 3.29 | 16.121 | 18 |
| 220 | O 14 | −0.0200 −0.0000 0.0000 | 2.21 | 11.712 | 15 |
| 221 | O 14 | −0.0100 −0.0173 −0.0000 | 1.92 | 10.069 | 17 |
| 222 | O 14 | −0.0044 −0.0002 −0.0195 | 2.36 | 11.497 | 13 |
| 223 | O 15 | −0.0200 −0.0000 0.0000 | 3.83 | 18.827 | 13 |
| 224 | O 15 | −0.0100 −0.0173 −0.0000 | 2.03 | 10.275 | 40 |
| 225 | O 15 | −0.0044 −0.0002 −0.0195 | 3.41 | 15.963 | 38 |
| 226 | O 16 | −0.0200 −0.0000 0.0000 | 2.16 | 11.094 | 13 |
| 227 | O 16 | −0.0100 −0.0173 −0.0000 | 3.63 | 18.179 | 13 |
| 228 | O 16 | −0.0044 −0.0002 −0.0195 | 2.78 | 13.784 | 13 |
| 229 | O 17 | −0.0200 −0.0000 0.0000 | 2.14 | 10.709 | 13 |
| 230 | O 17 | −0.0100 −0.0173 −0.0000 | 2.34 | 11.609 | 13 |
| 231 | O 17 | −0.0044 −0.0002 −0.0195 | 3.37 | 17.272 | 13 |
| 232 | O 18 | −0.0200 −0.0000 0.0000 | 3.53 | 17.893 | 13 |
| 233 | O 18 | −0.0100 −0.0173 −0.0000 | 2.23 | 11.276 | 19 |
| 234 | O 18 | −0.0044 −0.0002 −0.0195 | 3.12 | 15.578 | 13 |
| 235 | O 19 | −0.0200 −0.0000 0.0000 | 2.16 | 10.772 | 18 |
| 236 | O 19 | −0.0100 −0.0173 −0.0000 | 2.17 | 10.706 | 26 |
| 237 | O 19 | −0.0044 −0.0002 −0.0195 | 2.76 | 13.624 | 19 |
| 238 | O 20 | −0.0200 −0.0000 0.0000 | 2.26 | 11.468 | 13 |
| 239 | O 20 | −0.0100 −0.0173 −0.0000 | 3.66 | 18.486 | 24 |
| 240 | O 20 | −0.0044 −0.0002 −0.0195 | 3.76 | 19.143 | 13 |
| 241 | O 21 | −0.0200 −0.0000 0.0000 | 3.59 | 17.876 | 43 |
| 242 | O 21 | −0.0100 −0.0173 −0.0000 | 2.24 | 11.117 | 13 |
| 243 | O 21 | −0.0044 −0.0002 −0.0195 | 3.37 | 16.986 | 13 |
| 244 | O 22 | −0.0200 −0.0000 0.0000 | 1.78 | 8.630 | 13 |
| 245 | O 22 | −0.0100 −0.0173 −0.0000 | 1.80 | 8.632 | 14 |
| 246 | O 22 | −0.0044 −0.0002 −0.0195 | 5.03 | 25.710 | 13 |
| 247 | O 23 | −0.0200 −0.0000 0.0000 | 2.35 | 11.811 | 17 |
| 248 | O 23 | −0.0100 −0.0173 −0.0000 | 3.78 | 19.028 | 16 |
| 249 | O 23 | −0.0044 −0.0002 −0.0195 | 2.60 | 13.256 | 21 |
| 250 | O 24 | −0.0200 −0.0000 0.0000 | 3.67 | 18.588 | 13 |
| 251 | O 24 | −0.0100 −0.0173 −0.0000 | 2.01 | 9.973 | 13 |
| 252 | O 24 | −0.0044 −0.0002 −0.0195 | 2.92 | 15.832 | 13 |
| 253 | O 25 | −0.0200 −0.0000 0.0000 | 2.17 | 10.381 | 13 |
| 254 | O 25 | −0.0100 −0.0173 −0.0000 | 3.39 | 16.818 | 14 |
| 255 | O 25 | −0.0044 −0.0002 −0.0195 | 3.48 | 16.685 | 20 |
| 256 | O 26 | −0.0200 −0.0000 0.0000 | 1.82 | 9.072 | 13 |
| 257 | O 26 | −0.0100 −0.0173 −0.0000 | 1.76 | 8.467 | 13 |
| 258 | O 26 | −0.0044 −0.0002 −0.0195 | 4.12 | 20.557 | 16 |
| 259 | O 27 | −0.0200 −0.0000 0.0000 | 3.82 | 19.196 | 40 |
| 260 | O 27 | −0.0100 −0.0173 −0.0000 | 2.11 | 10.697 | 44 |
| 261 | O 27 | −0.0044 −0.0002 −0.0195 | 3.46 | 17.141 | 15 |
| 262 | O 28 | −0.0200 −0.0000 0.0000 | 2.17 | 10.829 | 14 |
| 263 | O 28 | −0.0100 −0.0173 −0.0000 | 3.66 | 18.374 | 13 |
| 264 | O 28 | −0.0044 −0.0002 −0.0195 | 2.60 | 13.046 | 13 |
| 265 | O 29 | −0.0200 −0.0000 0.0000 | 2.06 | 10.307 | 13 |
| 266 | O 29 | −0.0100 −0.0173 −0.0000 | 2.14 | 10.677 | 13 |
| 267 | O 29 | −0.0044 −0.0002 −0.0195 | 3.71 | 18.408 | 13 |
| 268 | O 30 | −0.0200 −0.0000 0.0000 | 4.20 | 20.879 | 41 |
| 269 | O 30 | −0.0100 −0.0173 −0.0000 | 2.24 | 11.114 | 13 |
| 270 | O 30 | −0.0044 −0.0002 −0.0195 | 3.21 | 15.930 | 14 |
| 271 | O 31 | −0.0200 −0.0000 0.0000 | 2.25 | 11.082 | 13 |
| 272 | O 31 | −0.0100 −0.0173 −0.0000 | 2.25 | 11.000 | 13 |
| 273 | O 31 | −0.0044 −0.0002 −0.0195 | 2.58 | 12.753 | 13 |
| 274 | O 32 | −0.0200 −0.0000 0.0000 | 2.12 | 10.618 | 13 |
| 275 | O 32 | −0.0100 −0.0173 −0.0000 | 3.66 | 18.484 | 13 |
| 276 | O 32 | −0.0044 −0.0002 −0.0195 | 3.65 | 18.328 | 18 |
| 277 | O 33 | −0.0200 −0.0000 0.0000 | 3.72 | 18.456 | 25 |
| 278 | O 33 | −0.0100 −0.0173 −0.0000 | 2.25 | 11.391 | 13 |
| 279 | O 33 | −0.0044 −0.0002 −0.0195 | 3.50 | 17.254 | 12 |
| 280 | O 34 | −0.0200 −0.0000 0.0000 | 1.90 | 10.091 | 13 |
| 281 | O 34 | −0.0100 −0.0173 −0.0000 | 2.21 | 11.588 | 19 |
| 282 | O 34 | −0.0044 −0.0002 −0.0195 | 3.39 | 17.782 | 14 |
| 283 | O 35 | −0.0200 −0.0000 0.0000 | 2.09 | 10.559 | 13 |
| 284 | O 35 | −0.0100 −0.0173 −0.0000 | 3.63 | 17.969 | 13 |
| 285 | O 35 | −0.0044 −0.0002 −0.0195 | 2.38 | 12.403 | 13 |
| 286 | O 36 | −0.0200 −0.0000 0.0000 | 3.01 | 15.147 | 13 |
| 287 | O 36 | −0.0100 −0.0173 −0.0000 | 1.53 | 8.338 | 13 |
| 288 | O 36 | −0.0044 −0.0002 −0.0195 | 4.40 | 22.218 | 13 |
| 289 | K 37 | −0.0200 −0.0000 0.0000 | 0.48 | 2.443 | 13 |
| 290 | K 37 | −0.0100 −0.0173 −0.0000 | 0.38 | 1.913 | 13 |
| 291 | K 37 | −0.0044 −0.0002 −0.0195 | 0.92 | 4.626 | 21 |
| 292 | K 38 | −0.0200 −0.0000 0.0000 | 0.69 | 3.460 | 14 |
| 293 | K 38 | −0.0100 −0.0173 −0.0000 | 0.68 | 3.422 | 13 |
| 294 | K 38 | −0.0044 −0.0002 −0.0195 | 0.79 | 3.995 | 21 |
| 295 | K 39 | −0.0200 −0.0000 0.0000 | 0.75 | 3.764 | 13 |
| 296 | K 39 | −0.0100 −0.0173 −0.0000 | 0.73 | 3.557 | 13 |
| 297 | K 39 | −0.0044 −0.0002 −0.0195 | 0.88 | 4.265 | 13 |
| 298 | K 40 | −0.0200 −0.0000 0.0000 | 0.68 | 3.225 | 13 |
| 299 | K 40 | −0.0100 −0.0173 −0.0000 | 0.71 | 3.553 | 13 |
| 300 | K 40 | −0.0044 −0.0002 −0.0195 | 0.75 | 3.628 | 21 |
| 301 | K 41 | −0.0200 −0.0000 0.0000 | 0.61 | 3.348 | 18 |
| 302 | K 41 | −0.0100 −0.0173 −0.0000 | 0.67 | 3.544 | 13 |
| 303 | K 41 | −0.0044 −0.0002 −0.0195 | 0.76 | 3.895 | 13 |
| 304 | K 42 | −0.0200 −0.0000 0.0000 | 0.74 | 3.672 | 40 |
| 305 | K 42 | −0.0100 −0.0173 −0.0000 | 0.73 | 3.588 | 40 |
| 306 | K 42 | −0.0044 −0.0002 −0.0195 | 0.86 | 4.316 | 13 |
| 307 | K 43 | −0.0200 −0.0000 0.0000 | 0.42 | 1.847 | 13 |
| 308 | K 43 | −0.0100 −0.0173 −0.0000 | 0.41 | 2.073 | 40 |
| 309 | K 43 | −0.0044 −0.0002 −0.0195 | 0.91 | 4.535 | 13 |
| 310 | K 44 | −0.0200 −0.0000 0.0000 | 0.77 | 3.726 | 13 |
| 311 | K 44 | −0.0100 −0.0173 −0.0000 | 0.72 | 3.692 | 25 |
| 312 | K 44 | −0.0044 −0.0002 −0.0195 | 0.90 | 4.336 | 14 |
| 313 | Sb 45 | −0.0200 −0.0000 0.0000 | 7.89 | 39.269 | 13 |
| 314 | Sb 45 | −0.0100 −0.0173 −0.0000 | 7.66 | 38.190 | 40 |
| 315 | Sb 45 | −0.0044 −0.0002 −0.0195 | 6.17 | 30.839 | 13 |
| 316 | Sb 46 | −0.0200 −0.0000 0.0000 | 7.45 | 36.752 | 13 |
| 317 | Sb 46 | −0.0100 −0.0173 −0.0000 | 7.41 | 36.763 | 20 |
| 318 | Sb 46 | −0.0044 −0.0002 −0.0195 | 5.87 | 29.377 | 13 |
| 319 | Sb 47 | −0.0200 −0.0000 0.0000 | 7.64 | 38.158 | 13 |
| 320 | Sb 47 | −0.0100 −0.0173 −0.0000 | 7.57 | 38.330 | 17 |
| 321 | Sb 47 | −0.0044 −0.0002 −0.0195 | 6.41 | 31.996 | 13 |
| 322 | Sb 48 | −0.0200 −0.0000 0.0000 | 7.43 | 37.579 | 13 |
| 323 | Sb 48 | −0.0100 −0.0173 −0.0000 | 8.05 | 40.079 | 13 |
| 324 | Sb 48 | −0.0044 −0.0002 −0.0195 | 6.45 | 32.271 | 21 |
| 325 | Sb 49 | −0.0200 −0.0000 0.0000 | 7.60 | 38.706 | 13 |
| 326 | Sb 49 | −0.0100 −0.0173 −0.0000 | 7.48 | 37.682 | 14 |
| 327 | Sb 49 | −0.0044 −0.0002 −0.0195 | 5.83 | 29.050 | 13 |
| 328 | Sb 50 | −0.0200 −0.0000 0.0000 | 7.67 | 37.941 | 13 |
| 329 | Sb 50 | −0.0100 −0.0173 −0.0000 | 7.72 | 38.377 | 14 |
| 330 | Sb 50 | −0.0044 −0.0002 −0.0195 | 5.68 | 28.661 | 13 |
| 331 | Sb 51 | −0.0200 −0.0000 0.0000 | 8.34 | 40.474 | 13 |
| 332 | Sb 51 | −0.0100 −0.0173 −0.0000 | 7.78 | 39.365 | 21 |
| 333 | Sb 51 | −0.0044 −0.0002 −0.0195 | 6.29 | 30.993 | 13 |
| 334 | Sb 52 | −0.0200 −0.0000 0.0000 | 7.79 | 39.694 | 13 |
| 335 | Sb 52 | −0.0100 −0.0173 −0.0000 | 7.49 | 37.257 | 13 |
| 336 | Sb 52 | −0.0044 −0.0002 −0.0195 | 6.03 | 30.491 | 19 |
| 337 | Sb 53 | −0.0200 −0.0000 0.0000 | 7.08 | 35.779 | 13 |
| 338 | Sb 53 | −0.0100 −0.0173 −0.0000 | 7.82 | 38.363 | 13 |
| 339 | Sb 53 | −0.0044 −0.0002 −0.0195 | 6.17 | 30.855 | 13 |
| 340 | Sb 54 | −0.0200 −0.0000 0.0000 | 7.88 | 39.643 | 13 |
| 341 | Sb 54 | −0.0100 −0.0173 −0.0000 | 7.51 | 38.075 | 13 |
| 342 | Sb 54 | −0.0044 −0.0002 −0.0195 | 6.00 | 30.098 | 28 |
| 343 | Sb 55 | −0.0200 −0.0000 0.0000 | 7.13 | 35.689 | 13 |
| 344 | Sb 55 | −0.0100 −0.0173 −0.0000 | 8.27 | 41.443 | 20 |
| 345 | Sb 55 | −0.0044 −0.0002 −0.0195 | 6.18 | 30.843 | 13 |
| 346 | Sb 56 | −0.0200 −0.0000 0.0000 | 8.15 | 40.840 | 13 |
| 347 | Sb 56 | −0.0100 −0.0173 −0.0000 | 7.19 | 36.138 | 13 |
| 348 | Sb 56 | −0.0044 −0.0002 −0.0195 | 6.20 | 31.563 | 17 |
| 349 | Au 57 | −0.0200 −0.0000 0.0000 | 0.88 | 4.712 | 13 |
| 350 | Au 57 | −0.0100 −0.0173 −0.0000 | 1.00 | 4.998 | 17 |
| 351 | Au 57 | −0.0044 −0.0002 −0.0195 | 5.32 | 26.757 | 13 |
| 352 | Au 58 | −0.0200 −0.0000 0.0000 | 1.05 | 4.749 | 13 |
| 353 | Au 58 | −0.0100 −0.0173 −0.0000 | 0.98 | 4.624 | 13 |
| 354 | Au 58 | −0.0044 −0.0002 −0.0195 | 4.64 | 23.096 | 40 |
| 355 | Tl 59 | −0.0200 −0.0000 0.0000 | 0.34 | 2.318 | 14 |
| 356 | Tl 59 | −0.0100 −0.0173 −0.0000 | 0.58 | 3.177 | 27 |
| 357 | Tl 59 | −0.0044 −0.0002 −0.0195 | 0.61 | 3.530 | 13 |
| 358 | Tl 60 | −0.0200 −0.0000 0.0000 | 0.60 | 2.584 | 13 |
| 359 | Tl 60 | −0.0100 −0.0173 −0.0000 | 0.65 | 2.934 | 40 |
| 360 | Tl 60 | −0.0044 −0.0002 −0.0195 | 0.83 | 3.785 | 17 |

## The run that the report quotes

```
DAV:   7    -0.878063439156E+03    0.49907E-05   -0.37245E-03 10304   0.555E-01    0.227E-01
DAV:   8    -0.878063413200E+03    0.25957E-04   -0.10279E-03 10344   0.342E-01    0.801E-02
DAV:   9    -0.878063442602E+03   -0.29403E-04   -0.47515E-04 10128   0.161E-01    0.608E-02
DAV:  10    -0.878063452755E+03   -0.10153E-04   -0.13146E-04  9440   0.997E-02    0.289E-02
DAV:  11    -0.878063451774E+03    0.98163E-06   -0.39160E-05  6000   0.722E-02    0.105E-02
DAV:  12    -0.878063454775E+03   -0.30016E-05   -0.31820E-05  7000   0.428E-02    0.616E-03
DAV:  13    -0.878063455538E+03   -0.76264E-06   -0.82949E-06  5088   0.314E-02
   1 F= -.87806346E+03 E0= -.87806346E+03  d E =-.419501E-41
```

```
  FREE ENERGIE OF THE ION-ELECTRON SYSTEM (eV)
  ---------------------------------------------------
  free  energy   TOTEN  =      -878.06345554 eV

  energy  without entropy=     -878.06345554  energy(sigma->0) =     -878.06345554
 POSITION                                       TOTAL-FORCE (eV/Angst)
 -----------------------------------------------------------------------------------
      4.55877      7.06681      2.04962        -0.004190      0.001615      0.009486
     10.32059      1.66730      2.06666         0.000191      0.001783      0.003437
      7.41924      7.46078      2.11479         0.002447      0.000075      0.003426
      2.48174      1.11803      8.10436         0.004621      0.018206     -0.001084
     10.80035      3.78734      8.07594        -0.023992      0.022479      0.005177
      4.28720      3.27283      8.02949        -0.014472     -0.006039     -0.003874
      9.25630      1.10092      4.32681         0.001366     -0.000213     -0.002433
      5.53937      6.47941      4.28644         0.001385      0.003616      0.004646
      2.80155      0.54969      4.36827        -0.001007      0.001078     -0.001743
     11.81892      4.40115     10.33693        -0.018726      0.008462     -0.006969
     10.74613      1.69543     10.35261         0.001603      0.005618     -0.002926
      4.34307      2.15251     10.31326        -0.015454     -0.007592      0.000116
      4.55137      1.69037      2.08230        -0.003049     -0.001640      0.001856
      5.66985      4.36657      2.08491        -0.003924     -0.000373      0.002369
      7.41415      2.09033      2.06726         0.002249     -0.003754      0.008480
      7.11380      3.83571      8.02742         0.056975      0.021587      0.001958
      6.19090      6.50234      8.18317         0.106069     -0.040102      0.062145
      8.93860      5.98714      8.10846         0.132078      0.041108     -0.075646
      4.63697      3.78918      4.33649         0.000622      0.000553      0.000251
      5.58416      1.07931      4.34435        -0.002676     -0.000472     -0.002197
      7.45329      3.26494      4.32774         0.002011      0.000587     -0.002406
      7.19517      7.08230     10.41318         0.044705     -0.008505      0.001683
      6.11254      4.34578     10.31682         0.136622      0.057409     -0.088262
      8.98351      4.74684     10.32930         0.168690     -0.046478      0.070103
      9.23652      4.38249      2.05720         0.001796      0.001220      0.004328
     10.31222      7.07183      2.05017         0.000789      0.001580      0.003742
     12.05295      4.77370      2.06610        -0.001699     -0.001137      0.002531
     11.77560      6.49447      8.08327        -0.021063     -0.010596      0.002297
      6.19251      1.10704      8.02185        -0.002829     -0.011184     -0.000241
      8.95175      0.53326      8.14353        -0.012630      0.006396      0.000534
      9.30643      6.50669      4.28112         0.001211      0.001115      0.002660
     10.19809      3.76085      4.32798        -0.000389     -0.000546     -0.000083
     12.09221      5.94251      4.32856        -0.000635     -0.002465      0.002874
      7.13958      1.69487     10.29859         0.002280     -0.023308     -0.003567
     10.70290      7.08718     10.32631        -0.024322     -0.020355     -0.010125
     13.59569      7.52815     10.42393        -0.011709     -0.002872      0.004506
     13.66725      4.14716     12.26194         0.006139      0.001963     -0.006886
      8.95684      2.67353      6.65674        -0.002387     -0.007730     -0.003457
     12.06528      2.73143      5.75194         0.001344      0.000531      0.000965
      7.44696      5.41936      5.71716        -0.008187     -0.000970      0.000546
     13.65372      5.43788      6.66768         0.008699      0.000604      0.009029
     12.06359      8.07571      5.74269         0.003424      0.000543      0.000938
      5.47772      0.95004     12.31590         0.002152      0.000545     -0.001658
      8.95042      8.11163      6.66959        -0.002523      0.007678     -0.003012
      5.85843      2.74278      9.12948         0.029027      0.109426      0.035259
      1.24065      0.05161      3.22933        -0.000954      0.001372     -0.002125
     12.05498      2.74998      9.24821         0.032351     -0.026762      0.002288
      4.33655      0.05985      3.17407        -0.001916      0.002504     -0.003786
     10.51433      5.41614      9.20748         0.199164     -0.001206      0.005547
      5.89231      2.70385      3.21121         0.001948      0.004791     -0.002643
      7.45057      5.37763      9.27847        -0.813892     -0.033895     -0.000267
      8.96946      2.69782      3.12830        -0.005373      0.002419     -0.003180
     15.17308      8.14256      9.24791         0.016633     -0.087511     -0.028279
     10.54193      5.37053      3.21848        -0.000182     -0.001304     -0.003255
     12.00264      8.10553      9.24125         0.026474      0.029075      0.000848
      4.32360      5.36113      3.14702        -0.000252     -0.002427     -0.002543
      4.42597      7.02015      0.03512         0.001997      0.001450     -0.009523
     10.61361      7.27899      0.05542         0.003036      0.001542     -0.004776
      7.40678      5.43337      0.48675        -0.002140      0.001876      0.009900
      8.95168      2.56164     11.97307         0.000474     -0.011369      0.013025
 -----------------------------------------------------------------------------------
    total drift:                               -0.001659      0.001345      0.003117
```

## Frequencies at the wave vectors that the supercell holds, in THz
